# Ordering by a cluster expansion and Monte Carlo: NaZn6Cu6Ag5I24

DFT here is VASP in r²SCAN+rVV10.

## The cells

The lattice of NaZn6Cu6Ag5I24 (F2), in its primitive cell (Å, degrees and fractional coordinates), with the shared sites' fillings Na 0.0556, Cu 0.333, Zn 0.333, Ag 0.278
I-42m; a 6.117, b 6.117, c 7.493, α 114.1, β 65.9, γ 90.0
Na/Cu/Zn/Ag 0.250 0.250 0.500
Na/Cu/Zn/Ag 0.000 0.000 0.000
Na/Cu/Zn/Ag 0.750 0.750 0.500
I 0.144 0.381 0.237
I 0.619 0.856 0.237
I 0.381 0.619 0.763
I 0.856 0.144 0.763

The last line of VASP's OSZICAR on the fine mesh, in eV for the primitive cell
F2-51, 42 atoms: 1 F= -.81479908E+03 E0= -.81479908E+03  d E =-.383193E-45
F2-199, 42 atoms: 1 F= -.81475873E+03 E0= -.81475873E+03  d E =-.180631E-50
F2-410, 42 atoms: 1 F= -.81470809E+03 E0= -.81470809E+03  d E =-.274237E-50
F2-495, 42 atoms: 1 F= -.81467710E+03 E0= -.81467710E+03  d E =-.393640E-33
O7, 42 atoms: 1 F= -.81442159E+03 E0= -.81442159E+03  d E =-.622732E-13
F2-608, 42 atoms: 1 F= -.81436170E+03 E0= -.81436170E+03  d E =-.147225E-24
O9, 42 atoms: 1 F= -.81427785E+03 E0= -.81427785E+03  d E =-.345994E-57
O10, 42 atoms: 1 F= -.81425319E+03 E0= -.81425319E+03  d E =-.276413E-75
O11, 42 atoms: 1 F= -.81422842E+03 E0= -.81422842E+03  d E =-.261538E-59
O12, 42 atoms: 1 F= -.81419232E+03 E0= -.81419232E+03  d E =-.850103E-47
O13, 42 atoms: 1 F= -.81412753E+03 E0= -.81412753E+03  d E =-.140504E-51
O14, 42 atoms: 1 F= -.81395890E+03 E0= -.81395890E+03  d E =-.163604E-29
O15, 42 atoms: 1 F= -.81354975E+03 E0= -.81354975E+03  d E =-.158654E-75

Orderings in DFT, in meV per atom from the lowest. Those without an earlier name are named O with their rank
| Ordering | Atoms | Space group | Volume (Å³/atom) | Gap in r²SCAN+rVV10 (eV) | DFT | Predicted with it left out |
| --- | --- | --- | --- | --- | --- | --- |
| F2-1 | 42 | P1 | 32.42 | 2.169 | 0.00 | −2.93 |
| F2-51 | 42 | P1 | 32.78 | 2.087 | 1.15 | 3.63 |
| F2-199 | 42 | P1 | 32.76 | 2.105 | 2.12 | 2.75 |
| F2-410 | 42 | P1 | 32.70 | 2.084 | 3.32 | 4.14 |
| F2-495 | 42 | P1 | 33.26 | 2.141 | 4.06 | 5.12 |
| O6 | 42 | P1 | 33.15 | 2.151 | 5.09 | 4.55 |
| O7 | 42 | P1 | 32.80 | 1.923 | 10.14 | 8.67 |
| F2-608 | 42 | P1 | 33.02 | 1.936 | 11.57 | 13.55 |
| O9 | 42 | P1 | 32.79 | 1.663 | 13.56 | 13.74 |
| O10 | 42 | P1 | 32.88 | 1.809 | 14.15 | 12.35 |
| O11 | 42 | P1 | 32.72 | 1.646 | 14.74 | 13.48 |
| O12 | 42 | P1 | 33.23 | 1.627 | 15.60 | 17.31 |
| O13 | 42 | P1 | 32.83 | 1.625 | 17.14 | 15.82 |
| O14 | 42 | P1 | 33.07 | 1.606 | 21.16 | 21.20 |
| O15 | 42 | P1 | 32.88 | 1.595 | 30.90 | 29.82 |

## The lowest new orderings as DFT relaxed them

## Every temperature

Canonical Monte Carlo (mchammer), cooling 16 boxes of 6×12×6 cells with 1296 shared sites, for about 168 kept sweeps at each temperature. Energies are from the lowest ordering in DFT, and ± is the standard error over the boxes. Vibrations are left out. The random limit has 35.65 meV per atom (± 2.43 over refits, in its height over the lowest ordering's fitted energy), and an entropy of 0.5352 k per atom, from which the rest is integrated. Its error grows on cooling, and can take it below zero
| T (K) | Energy (meV/atom) | Heat capacity (k per shared site) | Entropy (k/atom) | Free energy (meV/atom) |
| --- | --- | --- | --- | --- |
| 40000 | 34.25 ± 0.04 | 0.001 ± 0.000 | 0.5350 | −1809.85 |
| 16000 | 32.39 ± 0.04 | 0.005 ± 0.000 | 0.5341 | −703.95 |
| 9000 | 30.35 ± 0.03 | 0.012 ± 0.000 | 0.5320 | −382.25 |
| 6000 | 28.52 ± 0.01 | 0.022 ± 0.001 | 0.5290 | −245.02 |
| 4000 | 26.30 ± 0.01 | 0.041 ± 0.002 | 0.5237 | −154.21 |
| 3000 | 24.44 ± 0.03 | 0.056 ± 0.002 | 0.5174 | −109.32 |
| 2400 | 22.96 ± 0.02 | 0.077 ± 0.003 | 0.5110 | −82.71 |
| 2000 | 21.68 ± 0.02 | 0.104 ± 0.003 | 0.5041 | −65.21 |
| 1700 | 20.36 ± 0.02 | 0.124 ± 0.004 | 0.4958 | −52.27 |
| 1450 | 19.15 ± 0.02 | 0.154 ± 0.006 | 0.4868 | −41.68 |
| 1200 | 17.46 ± 0.03 | 0.205 ± 0.008 | 0.4719 | −31.34 |
| 1050 | 16.03 ± 0.03 | 0.282 ± 0.011 | 0.4571 | −25.33 |
| 1027 | 15.75 ± 0.02 | 0.330 ± 0.014 | 0.4540 | −24.43 |
| 987 | 15.23 ± 0.04 | 0.405 ± 0.019 | 0.4480 | −22.87 |
| 948 | 14.52 ± 0.07 | 0.547 ± 0.040 | 0.4394 | −21.38 |
| 900 | 12.45 ± 0.18 | 1.379 ± 0.157 | 0.4134 | −19.61 |
| 869 | 10.15 ± 0.15 | 1.314 ± 0.099 | 0.3832 | −18.55 |
| 829 | 8.06 ± 0.08 | 1.197 ± 0.106 | 0.3547 | −17.28 |
| 780 | 6.14 ± 0.08 | 0.922 ± 0.074 | 0.3269 | −15.84 |
| 750 | 5.38 ± 0.05 | 0.805 ± 0.081 | 0.3154 | −15.00 |
| 711 | 4.41 ± 0.05 | 0.540 ± 0.052 | 0.3000 | −13.97 |
| 680 | 3.74 ± 0.03 | 0.378 ± 0.020 | 0.2888 | −13.18 |
| 632 | 2.95 ± 0.03 | 0.302 ± 0.019 | 0.2747 | −12.02 |
| 600 | 2.50 ± 0.04 | 0.272 ± 0.023 | 0.2663 | −11.27 |
| 520 | 1.71 ± 0.04 | 0.203 ± 0.015 | 0.2499 | −9.49 |
| 450 | 1.12 ± 0.02 | 0.176 ± 0.009 | 0.2357 | −8.02 |
| 390 | 0.61 ± 0.02 | 0.170 ± 0.007 | 0.2214 | −6.83 |
| 340 | 0.29 ± 0.03 | 0.173 ± 0.009 | 0.2112 | −5.90 |
| 300 | −0.05 ± 0.03 | 0.193 ± 0.010 | 0.1991 | −5.19 |
| 260 | −0.38 ± 0.04 | 0.200 ± 0.008 | 0.1852 | −4.53 |
| 225 | −0.72 ± 0.04 | 0.225 ± 0.011 | 0.1686 | −3.99 |
| 195 | −1.04 ± 0.04 | 0.250 ± 0.010 | 0.1511 | −3.58 |
| 170 | −1.31 ± 0.04 | 0.242 ± 0.021 | 0.1335 | −3.27 |
| 145 | −1.60 ± 0.04 | 0.217 ± 0.017 | 0.1126 | −3.00 |
| 125 | −1.79 ± 0.04 | 0.196 ± 0.015 | 0.0957 | −2.82 |
| 105 | −1.98 ± 0.03 | 0.181 ± 0.023 | 0.0770 | −2.67 |
| 90 | −2.09 ± 0.03 | 0.151 ± 0.025 | 0.0631 | −2.58 |
| 75 | −2.21 ± 0.04 | 0.123 ± 0.018 | 0.0468 | −2.51 |
| 62 | −2.28 ± 0.03 | 0.086 ± 0.022 | 0.0344 | −2.46 |
| 50 | −2.33 ± 0.03 | 0.053 ± 0.008 | 0.0247 | −2.43 |
| 40 | −2.35 ± 0.03 | 0.025 ± 0.003 | 0.0175 | −2.41 |

Order of Na/Cu/Zn/Ag in those boxes. α is the Warren–Cowley parameter of a shell, with its number of neighbours: negative where unlike neighbours are commoner than by chance. The strongest wave's share of the occupations' variance, and the correlation beyond a quarter of the box along each axis (a root mean square), are near 0 without long-range order. Both leave out the order that comes from each element's preference for kinds of site, which the next table has, so they are also 0 in a crystal that is fully ordered in that way
| T (K) | α at 4.33 Å (8) | α at 6.12 Å (5.33) | α at 7.49 Å (18.7) | α at 8.65 Å (9.33) | α at 9.67 Å (16) | Strongest wave | Far along a | Far along b | Far along c |
| --- | --- | --- | --- | --- | --- | --- | --- | --- | --- |
| 40000 | −0.008 | −0.003 | −0.001 | −0.002 | 0.000 | 0.011 | 0.02 | 0.02 | 0.02 |
| 16000 | −0.016 | −0.004 | −0.003 | −0.003 | 0.000 | 0.011 | 0.02 | 0.02 | 0.02 |
| 9000 | −0.027 | −0.003 | −0.003 | −0.003 | 0.000 | 0.011 | 0.02 | 0.02 | 0.02 |
| 6000 | −0.036 | −0.002 | −0.003 | −0.003 | 0.002 | 0.011 | 0.02 | 0.02 | 0.02 |
| 4000 | −0.049 | 0.001 | −0.001 | −0.004 | 0.002 | 0.011 | 0.02 | 0.02 | 0.02 |
| 3000 | −0.059 | 0.005 | 0.000 | −0.005 | 0.002 | 0.012 | 0.02 | 0.02 | 0.02 |
| 2400 | −0.067 | 0.008 | 0.001 | −0.005 | 0.003 | 0.012 | 0.02 | 0.02 | 0.02 |
| 2000 | −0.075 | 0.012 | 0.004 | −0.006 | 0.003 | 0.012 | 0.02 | 0.02 | 0.02 |
| 1700 | −0.083 | 0.019 | 0.005 | −0.006 | 0.002 | 0.012 | 0.02 | 0.02 | 0.02 |
| 1450 | −0.091 | 0.026 | 0.007 | −0.006 | −0.001 | 0.013 | 0.02 | 0.02 | 0.02 |
| 1200 | −0.102 | 0.039 | 0.011 | −0.006 | −0.004 | 0.015 | 0.02 | 0.02 | 0.02 |
| 1050 | −0.111 | 0.051 | 0.014 | −0.005 | −0.010 | 0.018 | 0.02 | 0.02 | 0.02 |
| 1027 | −0.113 | 0.055 | 0.015 | −0.005 | −0.012 | 0.019 | 0.03 | 0.02 | 0.02 |
| 987 | −0.117 | 0.061 | 0.017 | −0.004 | −0.015 | 0.022 | 0.03 | 0.02 | 0.03 |
| 948 | −0.121 | 0.070 | 0.020 | −0.004 | −0.022 | 0.028 | 0.04 | 0.03 | 0.03 |
| 900 | −0.135 | 0.099 | 0.034 | −0.006 | −0.048 | 0.061 | 0.09 | 0.04 | 0.09 |
| 869 | −0.151 | 0.137 | 0.047 | 0.002 | −0.078 | 0.107 | 0.18 | 0.05 | 0.17 |
| 829 | −0.163 | 0.175 | 0.056 | 0.018 | −0.103 | 0.149 | 0.25 | 0.06 | 0.24 |
| 780 | −0.175 | 0.209 | 0.065 | 0.031 | −0.125 | 0.184 | 0.32 | 0.07 | 0.31 |
| 750 | −0.179 | 0.222 | 0.067 | 0.036 | −0.132 | 0.198 | 0.34 | 0.07 | 0.34 |
| 711 | −0.184 | 0.242 | 0.069 | 0.051 | −0.140 | 0.223 | 0.37 | 0.08 | 0.37 |
| 680 | −0.187 | 0.255 | 0.073 | 0.056 | −0.146 | 0.235 | 0.40 | 0.08 | 0.39 |
| 632 | −0.190 | 0.271 | 0.075 | 0.066 | −0.151 | 0.252 | 0.43 | 0.08 | 0.42 |
| 600 | −0.192 | 0.280 | 0.077 | 0.072 | −0.153 | 0.265 | 0.45 | 0.08 | 0.44 |
| 520 | −0.193 | 0.296 | 0.082 | 0.080 | −0.156 | 0.278 | 0.47 | 0.09 | 0.46 |
| 450 | −0.193 | 0.310 | 0.088 | 0.087 | −0.156 | 0.290 | 0.49 | 0.09 | 0.49 |
| 390 | −0.193 | 0.324 | 0.093 | 0.094 | −0.155 | 0.300 | 0.52 | 0.10 | 0.51 |
| 340 | −0.190 | 0.335 | 0.097 | 0.102 | −0.153 | 0.310 | 0.54 | 0.10 | 0.53 |
| 300 | −0.189 | 0.344 | 0.101 | 0.106 | −0.152 | 0.316 | 0.56 | 0.10 | 0.55 |
| 260 | −0.186 | 0.355 | 0.104 | 0.113 | −0.150 | 0.325 | 0.57 | 0.10 | 0.56 |
| 225 | −0.184 | 0.366 | 0.108 | 0.119 | −0.148 | 0.334 | 0.59 | 0.11 | 0.58 |
| 195 | −0.181 | 0.375 | 0.112 | 0.123 | −0.146 | 0.341 | 0.62 | 0.11 | 0.60 |
| 170 | −0.180 | 0.384 | 0.114 | 0.124 | −0.145 | 0.346 | 0.65 | 0.11 | 0.61 |
| 145 | −0.179 | 0.392 | 0.116 | 0.125 | −0.143 | 0.350 | 0.67 | 0.11 | 0.63 |
| 125 | −0.178 | 0.399 | 0.118 | 0.126 | −0.141 | 0.356 | 0.70 | 0.11 | 0.64 |
| 105 | −0.177 | 0.406 | 0.121 | 0.125 | −0.141 | 0.360 | 0.73 | 0.11 | 0.65 |
| 90 | −0.177 | 0.409 | 0.122 | 0.125 | −0.141 | 0.363 | 0.74 | 0.11 | 0.66 |
| 75 | −0.176 | 0.415 | 0.121 | 0.126 | −0.141 | 0.364 | 0.77 | 0.11 | 0.66 |
| 62 | −0.175 | 0.418 | 0.122 | 0.125 | −0.141 | 0.367 | 0.78 | 0.11 | 0.67 |
| 50 | −0.175 | 0.420 | 0.122 | 0.125 | −0.140 | 0.368 | 0.79 | 0.11 | 0.68 |
| 40 | −0.175 | 0.421 | 0.123 | 0.124 | −0.140 | 0.369 | 0.80 | 0.11 | 0.68 |

The three sizes side by side, as 4×6×4 / 6×6×6 / 6×12×6 cells, with about 2667 / 515 / 168 kept sweeps at each temperature. A larger box whose energy stays above a smaller one's may have fallen out of equilibrium, and its entropy is then too high
| T (K) | Energy (meV/atom) | Heat capacity (k per shared site) | Strongest wave of Na/Cu/Zn/Ag |
| --- | --- | --- | --- |
| 40000 | 33.86 / 34.15 / 34.25 | 0.00 / 0.00 / 0.00 | 0.04 / 0.02 / 0.01 |
| 16000 | 32.04 / 32.29 / 32.39 | 0.00 / 0.00 / 0.01 | 0.04 / 0.02 / 0.01 |
| 9000 | 30.12 / 30.33 / 30.35 | 0.01 / 0.01 / 0.01 | 0.04 / 0.02 / 0.01 |
| 6000 | 28.28 / 28.47 / 28.52 | 0.02 / 0.02 / 0.02 | 0.04 / 0.02 / 0.01 |
| 4000 | 26.10 / 26.22 / 26.30 | 0.04 / 0.04 / 0.04 | 0.04 / 0.02 / 0.01 |
| 3000 | 24.30 / 24.45 / 24.44 | 0.06 / 0.06 / 0.06 | 0.04 / 0.02 / 0.01 |
| 2400 | 22.82 / 22.92 / 22.96 | 0.08 / 0.08 / 0.08 | 0.04 / 0.02 / 0.01 |
| 2000 | 21.54 / 21.63 / 21.68 | 0.10 / 0.10 / 0.10 | 0.04 / 0.02 / 0.01 |
| 1700 | 20.33 / 20.41 / 20.36 | 0.12 / 0.13 / 0.12 | 0.05 / 0.02 / 0.01 |
| 1450 | 19.06 / 19.11 / 19.15 | 0.16 / 0.15 / 0.15 | 0.05 / 0.02 / 0.01 |
| 1200 | 17.41 / 17.44 / 17.46 | 0.21 / 0.21 / 0.20 | 0.05 / 0.03 / 0.01 |
| 1050 | 16.07 / 16.05 / 16.03 | 0.30 / 0.30 / 0.28 | 0.05 / 0.03 / 0.02 |
| 1027 | 15.72 / 15.80 / 15.75 | 0.33 / 0.32 / 0.33 | 0.06 / 0.03 / 0.02 |
| 987 | 15.30 / 15.31 / 15.23 | 0.38 / 0.37 / 0.40 | 0.06 / 0.03 / 0.02 |
| 948 | 14.58 / 14.69 / 14.52 | 0.52 / 0.49 / 0.55 | 0.07 / 0.04 / 0.03 |
| 900 | 13.51 / 13.38 / 12.45 | 0.83 / 0.97 / 1.38 | 0.08 / 0.05 / 0.06 |
| 869 | 11.76 / 11.92 / 10.15 | 1.64 / 1.45 / 1.31 | 0.12 / 0.09 / 0.11 |
| 829 | 8.22 / 9.06 / 8.06 | 1.96 / 2.21 / 1.20 | 0.20 / 0.16 / 0.15 |
| 780 | 5.72 / 6.23 / 6.14 | 1.57 / 1.46 / 0.92 | 0.26 / 0.25 / 0.18 |
| 750 | 3.84 / 4.37 / 5.38 | 0.69 / 0.94 / 0.81 | 0.31 / 0.29 / 0.20 |
| 711 | 3.04 / 3.42 / 4.41 | 0.46 / 0.72 / 0.54 | 0.32 / 0.31 / 0.22 |
| 680 | 2.61 / 2.72 / 3.74 | 0.37 / 0.37 / 0.38 | 0.33 / 0.32 / 0.23 |
| 632 | 2.11 / 2.16 / 2.95 | 0.26 / 0.21 / 0.30 | 0.33 / 0.33 / 0.25 |
| 600 | 1.75 / 1.98 / 2.50 | 0.13 / 0.19 / 0.27 | 0.34 / 0.33 / 0.26 |
| 520 | 1.45 / 1.47 / 1.71 | 0.10 / 0.08 / 0.20 | 0.34 / 0.34 / 0.28 |
| 450 | 1.19 / 1.27 / 1.12 | 0.09 / 0.10 / 0.18 | 0.34 / 0.34 / 0.29 |
| 390 | 0.97 / 1.02 / 0.61 | 0.11 / 0.11 / 0.17 | 0.34 / 0.34 / 0.30 |
| 340 | 0.74 / 0.80 / 0.29 | 0.13 / 0.13 / 0.17 | 0.34 / 0.34 / 0.31 |
| 300 | 0.53 / 0.58 / −0.05 | 0.16 / 0.15 / 0.19 | 0.34 / 0.34 / 0.32 |
| 260 | 0.27 / 0.34 / −0.38 | 0.19 / 0.18 / 0.20 | 0.34 / 0.34 / 0.33 |
| 225 | 0.00 / 0.09 / −0.72 | 0.23 / 0.21 / 0.23 | 0.34 / 0.34 / 0.33 |
| 195 | −0.27 / −0.19 / −1.04 | 0.29 / 0.26 / 0.25 | 0.34 / 0.34 / 0.34 |
| 170 | −0.57 / −0.50 / −1.31 | 0.35 / 0.33 / 0.24 | 0.34 / 0.34 / 0.35 |
| 145 | −1.04 / −0.81 / −1.60 | 0.43 / 0.35 / 0.22 | 0.34 / 0.34 / 0.35 |
| 125 | −1.32 / −1.23 / −1.79 | 0.30 / 0.28 / 0.20 | 0.34 / 0.34 / 0.36 |
| 105 | −1.48 / −1.43 / −1.98 | 0.19 / 0.19 / 0.18 | 0.34 / 0.34 / 0.36 |
| 90 | −1.60 / −1.58 / −2.09 | 0.12 / 0.15 / 0.15 | 0.34 / 0.34 / 0.36 |
| 75 | −1.67 / −1.67 / −2.21 | 0.11 / 0.10 / 0.12 | 0.34 / 0.34 / 0.36 |
| 62 | −1.72 / −1.74 / −2.28 | 0.10 / 0.09 / 0.09 | 0.34 / 0.34 / 0.37 |
| 50 | −1.75 / −1.77 / −2.33 | 0.06 / 0.06 / 0.05 | 0.34 / 0.34 / 0.37 |
| 40 | −1.78 / −1.80 / −2.35 | 0.05 / 0.04 / 0.03 | 0.34 / 0.34 / 0.37 |
